# Charges and bonding: Sc2Ti3Si3H30, polymorph F3

Calculated with VASP (r²SCAN+rVV10 and r²SCAN).

The nominal charges in Sc2Ti3Si3H30 are Sc +3, Ti +4, Si +4 and H -1.

Charges and bonding of Sc2Ti3Si3H30 in polymorph F3
Structure: F3-1 (P1), 38 atoms, standing for 100% of the weight at 300 K
That share includes any other orderings that were assigned to it
Method: Bader basins of the density in r²SCAN with rVV10, by critic2

Bader charges (e) and basin volumes (Å³), as each element's mean (± is the change with lighter settings, and at least 0.01)
Sc: +1.63 ± 0.01, nominal charge +3, volume 10.8
Ti: +1.38 ± 0.01, nominal charge +4, volume 10.0, sites from +1.30 to +1.45
Si: -0.79 ± 0.01, nominal charge +4, volume 18.9, sites from -0.81 to -0.76
H: -0.17 ± 0.01, nominal charge -1, volume 10.7, sites from -0.68 to +0.02
Nominal charges are assumed with the formula, for every polymorph alike, and need not be this structure's oxidation states

Hirshfeld charges (e), as each element's mean
Sc +0.29, Ti +0.14, Si -0.04, H -0.03

Least density on the line between neighbours (e/Å³), as a mean, with their mean distance and the ELF there
H–H: 1.83 at 0.75 Å, ELF 1.00
Si–Si: 0.53 at 2.38 Å, ELF 0.90
Ti–H: 0.38 at 1.89 Å, ELF 0.22
Ti–Si: 0.29 at 2.66 Å, ELF 0.31
Sc–H: 0.26 at 2.10 Å, ELF 0.13
Sc–Si: 0.25 at 2.71 Å, ELF 0.20
Ti–Ti: 0.20 at 3.13 Å, ELF 0.38
Only the outer shell of Si counts in this ELF, which raises it beside that element even where a bond is ionic. A high value there doesn't show covalent bonding.

Range of the smooth density's electrostatic energy at the nuclei, among each element's sites (eV; not core levels: no exchange, correlation or one-centre terms)
Sc 0.09, Ti 0.92, Si 0.16, H 3.17

Wall time and hardware
Rough PBE steps, only to start the orbitals (for the charges), in VASP at 600 eV, 38 atoms of F3-1 (P1), 72 k-points, 86 bands: 1783 s on 16 CPU cores (Intel(R) Xeon(R) Processor)
r²SCAN+rVV10, self-consistent (for the charges), in VASP at 600 eV, 38 atoms of F3-1 (P1), 72 k-points, 86 bands: 9922 s on 16 CPU cores (Intel(R) Xeon(R) Processor)
r²SCAN+rVV10, ELF of converged orbitals (for the charges), in VASP at 600 eV, 38 atoms of F3-1 (P1), 72 k-points, 88 bands: 215 s on 16 CPU cores (Intel(R) Xeon(R) Processor)
Rough PBE steps, only to start the orbitals (for the charges' error bars), in VASP at 500 eV, 38 atoms of F3-1 (P1), 18 k-points, 85 bands: 106 s on 16 CPU cores (AMD EPYC)
r²SCAN, self-consistent (for the charges' error bars), in VASP at 500 eV, 38 atoms of F3-1 (P1), 18 k-points, 85 bands: 202 s on 16 CPU cores (AMD EPYC)
Bader basins in critic2, 38 atoms of F3-1 (P1), grid 48×80×384: 8.2 s with 16 CPU threads (Intel(R) Xeon(R) Processor)
Hirshfeld charges in critic2, 38 atoms of F3-1 (P1), grid 48×80×384: 29.3 s with 16 CPU threads (Intel(R) Xeon(R) Processor)
